# Thermodynamic integration for S2: HfMo3F22

Its self-consistent runs, the preliminary ones and those for corrections included. Energies and band edges depend on the cutoff and k-points, and different programs and functionals share no zero
| Program | Functional | Cutoff (eV) | Cell | Å³/atom | k-points | Energy (eV) | Pressure (GPa) | Largest force (eV/Å) |
| --- | --- | --- | --- | --- | --- | --- | --- | --- |
| VASP | r2scan+rvv10 | 600 | Hf2Mo6F44 | 13.544 | 10 | −531.36304 | −0.059 | 0.0543 |
| VASP | r2scan+rvv10 | 600 | Hf4Mo12F88 | 13.752 | 3 | −1058.92205 | −0.549 | 4.4669 |
| VASP | r2scan+rvv10 | 600 | Hf4Mo12F88 | 14.524 | 3 | −1057.86143 | −0.531 | 3.4131 |
| VASP | r2scan+rvv10 | 600 | Hf4Mo12F88 | 14.340 | 3 | −1056.84543 | −1.134 | 3.2793 |
| VASP | r2scan+rvv10 | 600 | Hf4Mo12F88 | 13.705 | 3 | −1061.65822 | 0.154 | 1.6287 |
| VASP | r2scan+rvv10 | 600 | Hf4Mo12F88 | 15.414 | 3 | −1054.84959 | −1.246 | 4.0062 |
| VASP | r2scan+rvv10 | 600 | Hf4Mo12F88 | 14.527 | 3 | −1057.28078 | −0.314 | 4.8843 |
| VASP | r2scan+rvv10 | 600 | Hf4Mo12F88 | 14.415 | 3 | −1058.21327 | −0.900 | 3.6216 |
| VASP | r2scan+rvv10 | 600 | Hf4Mo12F88 | 13.988 | 3 | −1059.94904 | −0.588 | 2.4916 |
| VASP | r2scan+rvv10 | 600 | Hf4Mo12F88 | 14.753 | 3 | −1056.99747 | −0.363 | 3.0542 |
| VASP | r2scan+rvv10 | 600 | Hf4Mo12F88 | 14.300 | 3 | −1059.86804 | −0.698 | 2.2784 |
| VASP | r2scan+rvv10 | 600 | Hf4Mo12F88 | 13.902 | 3 | −1061.38795 | −0.176 | 1.5821 |
| VASP | r2scan+rvv10 | 600 | Hf4Mo12F88 | 13.729 | 3 | −1060.73970 | 0.754 | 2.2824 |
| VASP | r2scan+rvv10 | 600 | Hf4Mo12F88 | 15.649 | 3 | −1053.89973 | −1.802 | 5.3488 |
